# Phonons of NaCl in DFT: K2Na2Ca10Ag3HgCl28

Calculated with VASP (r²SCAN+rVV10) and phonopy.

## The displacements

| Run | Atom | Displacement (Å) | Energy above the undisplaced cell (meV) | Restoring force over displacement (eV/Å²) | Electronic steps |
| --- | --- | --- | --- | --- | --- |
| 1 | Na 1 | 0.0107 0.0053 0.0160 | 0.40 | 2.487 | 12 |
| 2 | Cl 21 | 0.0107 0.0053 0.0160 | 0.61 | 3.053 | 11 |
| 3 | Na 1 | −0.0107 −0.0053 −0.0160 | 0.40 | 2.487 | 11 |
| 4 | Cl 21 | −0.0107 −0.0053 −0.0160 | 0.62 | 3.053 | 12 |

## The run that the report quotes

```
DAV:   6    -0.266175825056E+03    0.76850E-03   -0.10463E-04   520   0.597E-02    0.274E-02
DAV:   7    -0.266175972162E+03   -0.14711E-03   -0.77228E-06   376   0.172E-02    0.826E-03
DAV:   8    -0.266175865377E+03    0.10678E-03   -0.35659E-06   312   0.811E-03    0.563E-03
DAV:   9    -0.266175909136E+03   -0.43759E-04   -0.11633E-06   248   0.552E-03    0.279E-03
DAV:  10    -0.266175916881E+03   -0.77445E-05   -0.21657E-07   224   0.347E-03    0.704E-04
DAV:  11    -0.266175915143E+03    0.17374E-05   -0.10609E-07   208   0.190E-03    0.332E-04
DAV:  12    -0.266175914417E+03    0.72656E-06   -0.52480E-08   200   0.135E-03
   1 F= -.26617591E+03 E0= -.26617591E+03  d E =-.617545E-14
```

```
  FREE ENERGIE OF THE ION-ELECTRON SYSTEM (eV)
  ---------------------------------------------------
  free  energy   TOTEN  =      -266.17591442 eV

  energy  without entropy=     -266.17591442  energy(sigma->0) =     -266.17591442
 POSITION                                       TOTAL-FORCE (eV/Angst)
 -----------------------------------------------------------------------------------
      0.00000      0.00000      0.00000         0.001113      0.001270      0.001979
     -0.00000      2.77580      2.77580        -0.008738     -0.000836     -0.002380
      0.00000      5.55160      5.55160        -0.000972      0.000251      0.000101
      0.00000      8.32740      8.32740        -0.000463      0.000537     -0.000670
     -5.55160      8.32740      2.77580        -0.000472      0.000529     -0.000671
      0.00000      2.77580      8.32740        -0.000977      0.000248      0.000095
     -8.32740     11.10320      8.32740        -0.001708     -0.004268     -0.002532
      2.77580      2.77580      5.55160        -0.001755     -0.000875     -0.011677
      2.77580      5.55160      8.32740         0.000925      0.000122      0.000757
     -2.77580      5.55160      2.77580         0.000911     -0.000535     -0.000062
     -2.77580      8.32740      5.55160         0.000028     -0.000160      0.001074
     -2.77580     11.10320      8.32740         0.000919     -0.000528     -0.000064
     -5.55160     11.10320     11.10320         0.000601     -0.001343      0.000341
     -8.32740      8.32740      5.55160         0.000029      0.001630      0.000095
     -5.55160      8.32740      8.32740         0.000600     -0.001363      0.000335
     -2.77580      5.55160      8.32740        -0.001672     -0.000852     -0.013083
     -2.77580      8.32740     11.10320        -0.001732     -0.004193     -0.002578
     -0.00000      5.55160     11.10320        -0.008214     -0.000865     -0.002476
     -5.55160      5.55160      5.55160         0.001101      0.001250      0.001990
     -2.77580      2.77580      5.55160         0.000908      0.000125      0.000764
     -2.78649      5.54626     11.08717         0.032904      0.016248      0.048793
     -2.77580      8.32740     13.87901         0.000277     -0.004191     -0.003942
     -2.77580      5.55160     -0.00000        -0.000179     -0.000163      0.000178
     -2.77580      8.32740      2.77580         0.000289      0.002464     -0.001453
      2.77580      2.77580      8.32740        -0.000218     -0.000115     -0.001138
     -2.77580      2.77580      2.77580        -0.001181      0.000167      0.000502
     -0.00000      5.55160     13.87900        -0.005094      0.000027     -0.005026
     -5.55160      5.55160      8.32740        -0.005239      0.000060     -0.005120
      0.00000      5.55160      2.77580        -0.000575      0.001642      0.000977
     -0.00000      8.32740      5.55160         0.000016     -0.000187     -0.000624
     -5.55160      8.32740      0.00000        -0.002612     -0.003023      0.001221
      0.00000      2.77580      5.55160         0.002015      0.000262     -0.000404
     -2.77580      2.77580      8.32740         0.000349     -0.004270     -0.003993
     -5.55160     11.10320      8.32740        -0.000593      0.001679      0.000957
     -2.77580     11.10320     11.10320        -0.000167     -0.000173      0.000143
     -5.55160      5.55160      2.77580        -0.002573     -0.003004      0.001167
     -5.55160      8.32740      5.55160         0.000032     -0.000155     -0.000640
     -2.77580      5.55160      5.55160        -0.000163     -0.000123     -0.001163
     -2.77580      8.32740      8.32740         0.000308      0.002471     -0.001420
      0.00000      5.55160      8.32740         0.001976      0.000241     -0.000354
 -----------------------------------------------------------------------------------
    total drift:                               -0.000580     -0.000556      0.000229
```

## Frequencies at the wave vectors that the supercell holds, in THz

(−0.400, −0.300, −0.100): 2.48 2.81 4.93 5.27 5.89 6.34

(−0.000, 0.500, 0.500): 2.58 2.58 4.32 5.88 5.88 6.28

(−0.100, 0.050, 0.350): 3.03 3.71 4.63 4.93 5.45 6.92

(0.200, 0.400, −0.200): 3.30 4.06 4.14 5.51 5.93 6.05

(0.500, −0.250, 0.250): 3.64 3.64 4.56 5.13 6.08 6.08

Further known sources of error: the phonons' missing dipole–dipole term.
